# A search under pressure: BaTi4Ge8

DFT here is VASP in r²SCAN+rVV10.

S1 at 15 GPa, as DFT relaxed it:
Amm2; a 6.937, b 3.564, c 34.272, α 90.0, β 90.0, γ 90.0
Ba 2a 0.000 0.000 0.251
Ba 2b 0.500 0.000 0.283
Ti 2a 0.000 0.500 0.145
Ti 4c 0.248 0.000 0.444
Ti 2a 0.000 0.500 0.391
Ti 4c 0.251 0.000 0.027
Ti 2b 0.500 0.500 0.141
Ti 2b 0.500 0.500 0.384
Ge 4c 0.255 0.000 0.165
Ge 2a 0.000 0.500 0.462
Ge 4c 0.188 0.500 0.323
Ge 4c 0.317 0.500 0.212
Ge 4c 0.246 0.000 0.370
Ge 2a 0.000 0.500 0.011
Ge 2a 0.000 0.000 0.087
Ge 4c 0.249 0.500 0.085
Ge 2b 0.500 0.500 0.457
Ge 2b 0.500 0.500 0.007
Ge 2b 0.500 0.000 0.085
Ba has 12 neighbours at 3.11–3.64 Å; Ti has 11 to 14 neighbours at 2.44–4.04 Å; Ge has 7 to 9 neighbours at 2.43–3.44 Å.

VASP's OSZICAR for S1 at 15 GPa, and the stress from its OUTCAR, to which the script adds a correction for the finite basis (the Pulay stress):
       N       E                     dE             d eps       ncg     rms          rms(c)
DAV:   1    -0.401170418532E+03   -0.40117E+03   -0.98611E+00 19464   0.273E+01    0.445E+00
DAV:   2    -0.403414063322E+03   -0.22436E+01   -0.20287E+01 19480   0.478E+01    0.974E+00
DAV:   3    -0.399806592132E+03    0.36075E+01   -0.12931E+01 20472   0.229E+01    0.413E+00
DAV:   4    -0.399607690410E+03    0.19890E+00   -0.19907E+00 21120   0.131E+01    0.196E+00
DAV:   5    -0.399629234317E+03   -0.21544E-01   -0.54746E-01 21168   0.553E+00    0.184E+00
DAV:   6    -0.399639060365E+03   -0.98260E-02   -0.13492E-01 22888   0.246E+00    0.203E+00
DAV:   7    -0.399636666918E+03    0.23934E-02   -0.23215E-02 23320   0.139E+00    0.220E+00
DAV:   8    -0.399635243675E+03    0.14232E-02   -0.11521E-02 19152   0.199E+00    0.251E+00
DAV:   9    -0.399636034601E+03   -0.79093E-03   -0.89643E-03 19480   0.186E+00    0.322E+00
DAV:  10    -0.399653847758E+03   -0.17813E-01   -0.29349E-01 17960   0.133E+01    0.439E+00
DAV:  11    -0.399656387439E+03   -0.25397E-02   -0.12892E-01 18472   0.390E+00    0.475E+00
DAV:  12    -0.399640939107E+03    0.15448E-01   -0.34982E-02 19016   0.349E+00    0.358E+00
DAV:  13    -0.399638395338E+03    0.25438E-02   -0.10140E-02 20376   0.109E+00    0.324E+00
DAV:  14    -0.399630971980E+03    0.74234E-02   -0.72951E-03 18696   0.177E+00    0.237E+00
DAV:  15    -0.399624243687E+03    0.67283E-02   -0.29714E-02 18632   0.400E+00    0.758E-01
DAV:  16    -0.399625797098E+03   -0.15534E-02   -0.11139E-02 18360   0.103E+00    0.844E-01
DAV:  17    -0.399625491345E+03    0.30575E-03   -0.39629E-03 18680   0.127E+00    0.583E-01
DAV:  18    -0.399625727520E+03   -0.23618E-03   -0.21327E-03 22608   0.257E-01    0.485E-01
DAV:  19    -0.399625757108E+03   -0.29588E-04   -0.27397E-04 19104   0.121E-01    0.481E-01
DAV:  20    -0.399625761162E+03   -0.40549E-05   -0.35224E-05 13792   0.400E-02
   1 F= -.39962576E+03 E0= -.39960482E+03  d E =-.418902E-01
  in kB     137.69517   137.18613   137.13854     0.00000     0.00000     0.00000
  external pressure =      137.34 kB  Pullay stress =        0.00 kB

P1 at 15 GPa, as DFT relaxed it:
P1; a 5.134, b 5.169, c 15.698, α 94.7, β 94.7, γ 90.0
Ba 0.171 0.903 0.144
Ba 0.638 0.872 0.014
Ti 0.688 0.420 0.211
Ti 0.544 0.276 0.629
Ti 0.335 0.561 0.793
Ti 0.977 0.214 0.376
Ti 0.121 0.351 0.941
Ti 0.039 0.772 0.629
Ti 0.832 0.068 0.793
Ti 0.480 0.709 0.376
Ge 0.616 0.348 0.914
Ge 0.334 0.059 0.795
Ge 0.466 0.195 0.343
Ge 0.694 0.927 0.237
Ge 0.054 0.281 0.667
Ge 0.904 0.387 0.076
Ge 0.259 0.994 0.504
Ge 0.260 0.494 0.505
Ge 0.111 0.843 0.915
Ge 0.834 0.569 0.789
Ge 0.975 0.711 0.343
Ge 0.195 0.427 0.240
Ge 0.548 0.786 0.667
Ge 0.405 0.386 0.076
Ge 0.760 0.493 0.503
Ge 0.760 0.993 0.504
Ba has 10 neighbours at 2.95–3.27 Å; Ti has 11 to 14 neighbours at 2.47–4.06 Å; Ge has 6 to 9 neighbours at 2.44–3.58 Å.

VASP's OSZICAR for P1 at 15 GPa, and the stress from its OUTCAR, to which the script adds a correction for the finite basis (the Pulay stress):
       N       E                     dE             d eps       ncg     rms          rms(c)
DAV:   1    -0.409203228476E+03   -0.40920E+03   -0.19067E+01 34560   0.831E+01    0.152E+01
DAV:   2    -0.450271182701E+03   -0.41068E+02   -0.72669E+01 39510   0.818E+01    0.404E+01
DAV:   3    -0.397802829293E+03    0.52468E+02   -0.54899E+01 39830   0.783E+01    0.110E+01
DAV:   4    -0.398711772305E+03   -0.90894E+00   -0.13047E+01 36410   0.212E+01    0.590E+00
DAV:   5    -0.398583548119E+03    0.12822E+00   -0.22527E+00 36400   0.113E+01    0.441E+00
DAV:   6    -0.398353629206E+03    0.22992E+00   -0.72774E-01 34700   0.114E+01    0.273E+00
DAV:   7    -0.398289795183E+03    0.63834E-01   -0.41697E-01 38650   0.543E+00    0.167E+00
DAV:   8    -0.398277691716E+03    0.12103E-01   -0.26364E-01 36820   0.421E+00    0.850E-01
DAV:   9    -0.398290809563E+03   -0.13118E-01   -0.12904E-01 38450   0.245E+00    0.608E-01
DAV:  10    -0.398288166946E+03    0.26426E-02   -0.26691E-02 35700   0.176E+00    0.306E-01
DAV:  11    -0.398288745153E+03   -0.57821E-03   -0.76114E-03 36100   0.920E-01    0.215E-01
DAV:  12    -0.398288339114E+03    0.40604E-03   -0.31683E-03 36390   0.626E-01    0.105E-01
DAV:  13    -0.398288423023E+03   -0.83909E-04   -0.70167E-04 37600   0.292E-01    0.880E-02
DAV:  14    -0.398288432020E+03   -0.89971E-05   -0.34022E-04 35830   0.189E-01    0.633E-02
DAV:  15    -0.398288387782E+03    0.44238E-04   -0.12345E-04 30780   0.142E-01    0.189E-02
DAV:  16    -0.398288388909E+03   -0.11274E-05   -0.77705E-05 25230   0.886E-02
   1 F= -.39828839E+03 E0= -.39826103E+03  d E =-.547249E-01
  in kB     145.09820   139.44828   145.96475    -1.15988     0.08560    -0.01222
  external pressure =      143.50 kB  Pullay stress =        0.00 kB

P2 at 15 GPa, as DFT relaxed it:
P1; a 5.133, b 5.177, c 15.700, α 85.1, β 85.2, γ 89.2
Ba 0.391 0.390 0.961
Ba 0.856 0.355 0.092
Ti 0.693 0.185 0.741
Ti 0.545 0.043 0.326
Ti 0.338 0.838 0.160
Ti 0.990 0.987 0.578
Ti 0.189 0.693 0.741
Ti 0.048 0.549 0.325
Ti 0.476 0.476 0.578
Ti 0.903 0.900 0.888
Ge 0.620 0.872 0.024
Ge 0.331 0.331 0.187
Ge 0.482 0.964 0.615
Ge 0.685 0.680 0.750
Ge 0.050 0.063 0.291
Ge 0.920 0.402 0.864
Ge 0.265 0.264 0.453
Ge 0.265 0.764 0.453
Ge 0.121 0.873 0.024
Ge 0.831 0.831 0.189
Ge 0.964 0.481 0.616
Ge 0.193 0.195 0.733
Ge 0.560 0.546 0.291
Ge 0.404 0.920 0.862
Ge 0.764 0.763 0.454
Ge 0.765 0.264 0.453
Ba has 10 neighbours at 2.96–3.28 Å; Ti has 12 to 14 neighbours at 2.47–4.09 Å; Ge has 6 to 9 neighbours at 2.44–3.58 Å.

VASP's OSZICAR for P2 at 15 GPa, and the stress from its OUTCAR, to which the script adds a correction for the finite basis (the Pulay stress):
       N       E                     dE             d eps       ncg     rms          rms(c)
DAV:   1    -0.456025129824E+03   -0.45603E+03   -0.49363E+01 32840   0.189E+02    0.425E+01
DAV:   2    -0.724296967579E+03   -0.26827E+03   -0.82148E+02 37130   0.289E+02    0.719E+01
DAV:   3    -0.419474852529E+03    0.30482E+03   -0.24860E+02 37800   0.175E+02    0.283E+01
DAV:   4    -0.411678743489E+03    0.77961E+01   -0.89712E+01 38680   0.475E+01    0.177E+01
DAV:   5    -0.404878705104E+03    0.68000E+01   -0.14082E+01 36140   0.261E+01    0.144E+01
DAV:   6    -0.400786775223E+03    0.40919E+01   -0.74437E+00 37070   0.156E+01    0.103E+01
DAV:   7    -0.398848319028E+03    0.19385E+01   -0.51895E+00 38330   0.100E+01    0.663E+00
DAV:   8    -0.398221252886E+03    0.62707E+00   -0.51467E+00 35470   0.106E+01    0.229E+00
DAV:   9    -0.398466523310E+03   -0.24527E+00   -0.12065E+00 33820   0.776E+00    0.270E+00
DAV:  10    -0.398484312248E+03   -0.17789E-01   -0.16917E-01 36530   0.400E+00    0.271E+00
DAV:  11    -0.398386935829E+03    0.97376E-01   -0.15083E-01 38300   0.328E+00    0.165E+00
DAV:  12    -0.398359775602E+03    0.27160E-01   -0.28833E-01 34980   0.311E+00    0.311E-01
DAV:  13    -0.398366352995E+03   -0.65774E-02   -0.48689E-02 33650   0.192E+00    0.186E-01
DAV:  14    -0.398368187218E+03   -0.18342E-02   -0.12338E-02 38340   0.923E-01    0.286E-01
DAV:  15    -0.398367623703E+03    0.56351E-03   -0.81585E-03 37110   0.750E-01    0.202E-01
DAV:  16    -0.398367342073E+03    0.28163E-03   -0.24856E-03 34700   0.472E-01    0.800E-02
DAV:  17    -0.398367406079E+03   -0.64006E-04   -0.55963E-04 37050   0.305E-01    0.818E-02
DAV:  18    -0.398367321576E+03    0.84504E-04   -0.24643E-04 34410   0.177E-01    0.478E-02
DAV:  19    -0.398367288384E+03    0.33192E-04   -0.16374E-04 29340   0.100E-01    0.123E-02
DAV:  20    -0.398367293314E+03   -0.49299E-05   -0.41986E-05 24380   0.505E-02
   1 F= -.39836729E+03 E0= -.39834331E+03  d E =-.479649E-01
  in kB     143.58814   137.43739   145.88809     0.54613    -0.27416    -0.06281
  external pressure =      142.30 kB  Pullay stress =        0.00 kB

TiGe2 at 15 GPa, as DFT relaxed it:
Fddd (origin choice 1); a 4.827, b 8.264, c 8.561, α 90.0, β 90.0, γ 90.0
Ti 8a 0.250 0.750 0.750
Ge 16f 0.250 0.417 0.750
Ti has 14 neighbours at 2.55–3.21 Å; Ge has 7 neighbours at 2.55–2.78 Å.

VASP's OSZICAR for TiGe2 at 15 GPa, and the stress from its OUTCAR, to which the script adds a correction for the finite basis (the Pulay stress):
       N       E                     dE             d eps       ncg     rms          rms(c)
DAV:   1    -0.862976196475E+02   -0.86298E+02   -0.25730E+00 31316   0.302E+01    0.369E+00
DAV:   2    -0.859208025019E+02    0.37682E+00   -0.15634E+00 32244   0.248E+01    0.171E+00
DAV:   3    -0.858682976724E+02    0.52505E-01   -0.28891E-01 37068   0.836E+00    0.105E+00
DAV:   4    -0.858718351661E+02   -0.35375E-02   -0.25204E-02 34340   0.152E+00    0.980E-01
DAV:   5    -0.858725536062E+02   -0.71844E-03   -0.18155E-03 38092   0.504E-01    0.964E-01
DAV:   6    -0.858780305573E+02   -0.54770E-02   -0.10022E-02 32964   0.135E+00    0.879E-01
DAV:   7    -0.858783324822E+02   -0.30192E-03   -0.20824E-03 36668   0.546E-01    0.830E-01
DAV:   8    -0.858766194157E+02    0.17131E-02   -0.65305E-04 36036   0.384E-01    0.662E-01
DAV:   9    -0.858760465688E+02    0.57285E-03   -0.29390E-04 32284   0.173E-01    0.560E-01
DAV:  10    -0.858757756096E+02    0.27096E-03   -0.84841E-05 31748   0.108E-01    0.518E-01
DAV:  11    -0.858754313183E+02    0.34429E-03   -0.10176E-04 23668   0.120E-01    0.456E-01
DAV:  12    -0.858745295083E+02    0.90181E-03   -0.12717E-03 31975   0.421E-01    0.242E-01
DAV:  13    -0.858743553567E+02    0.17415E-03   -0.55756E-04 36908   0.226E-01    0.149E-01
DAV:  14    -0.858742788538E+02    0.76503E-04   -0.13731E-04 27036   0.136E-01    0.804E-02
DAV:  15    -0.858742536550E+02    0.25199E-04   -0.95463E-05 31628   0.105E-01    0.340E-02
DAV:  16    -0.858742500579E+02    0.35970E-05   -0.29279E-05 27228   0.635E-02    0.497E-03
DAV:  17    -0.858742504304E+02   -0.37249E-06   -0.22153E-06 14828   0.272E-02
   1 F= -.85874250E+02 E0= -.85870537E+02  d E =-.742705E-02
  in kB     146.27452   135.76161   129.69336    -0.00000     0.00000     0.00000
  external pressure =      137.24 kB  Pullay stress =        0.00 kB

Ti5Ge4 at 15 GPa, as DFT relaxed it:
P63/mcm; a 7.582, b 7.582, c 5.152, α 90.0, β 90.0, γ 120.0
Ti 6g 0.724 0.724 0.250
Ti 4d 0.667 0.333 0.500
Ge 2b 0.000 0.000 0.500
Ge 6g 0.389 0.389 0.250
Ti has 14 or 15 neighbours at 2.46–3.32 Å; Ge has 6 or 9 neighbours at 2.46–2.71 Å.

VASP's OSZICAR for Ti5Ge4 at 15 GPa, and the stress from its OUTCAR, to which the script adds a correction for the finite basis (the Pulay stress):
       N       E                     dE             d eps       ncg     rms          rms(c)
DAV:   1    -0.269169785362E+03   -0.26917E+03   -0.57359E+00  8256   0.216E+01    0.208E+00
DAV:   2    -0.269090052192E+03    0.79733E-01   -0.13380E+00 10544   0.135E+01    0.124E+00
DAV:   3    -0.269128586342E+03   -0.38534E-01   -0.45957E-01 10808   0.497E+00    0.201E+00
DAV:   4    -0.269123465581E+03    0.51208E-02   -0.87602E-02 10648   0.224E+00    0.180E+00
DAV:   5    -0.269126557255E+03   -0.30917E-02   -0.26561E-02 11200   0.996E-01    0.222E+00
DAV:   6    -0.269134095445E+03   -0.75382E-02   -0.22189E-02 10152   0.117E+00    0.392E-01
DAV:   7    -0.269130606291E+03    0.34892E-02   -0.11877E-02 11056   0.938E-01    0.213E-01
DAV:   8    -0.269130709008E+03   -0.10272E-03   -0.34324E-03 11000   0.295E-01    0.132E-01
DAV:   9    -0.269130804335E+03   -0.95327E-04   -0.64435E-04  8688   0.165E-01    0.120E-01
DAV:  10    -0.269130882089E+03   -0.77754E-04   -0.28546E-04  8128   0.921E-02    0.104E-01
DAV:  11    -0.269130755597E+03    0.12649E-03   -0.51180E-04  8488   0.152E-01    0.506E-02
DAV:  12    -0.269130760313E+03   -0.47158E-05   -0.10931E-04  6792   0.703E-02    0.457E-02
DAV:  13    -0.269130756700E+03    0.36127E-05   -0.37023E-05  5544   0.450E-02
   1 F= -.26913076E+03 E0= -.26910524E+03  d E =-.510390E-01
  in kB     135.47765   135.47765   130.76800    -0.00000     0.00000    -0.00000
  external pressure =      133.91 kB  Pullay stress =        0.00 kB

BaGe2 at 15 GPa, as DFT relaxed it:
Fd-3m (origin choice 1); a 7.894, b 7.894, c 7.894, α 90.0, β 90.0, γ 90.0
Ba 8b 0.250 0.750 0.250
Ge 16c 0.125 0.125 0.125
Ba has 16 neighbours at 3.27–3.42 Å; Ge has 12 neighbours at 2.79–3.27 Å.

VASP's OSZICAR for BaGe2 at 15 GPa, and the stress from its OUTCAR, to which the script adds a correction for the finite basis (the Pulay stress):
       N       E                     dE             d eps       ncg     rms          rms(c)
DAV:   1    -0.109998072803E+03   -0.11000E+03   -0.22306E+00  3600   0.125E+01    0.103E+00
DAV:   2    -0.109980092263E+03    0.17981E-01   -0.19431E-01  4336   0.616E+00    0.873E-01
DAV:   3    -0.109981515576E+03   -0.14233E-02   -0.41346E-02  4864   0.168E+00    0.562E-01
DAV:   4    -0.109982744187E+03   -0.12286E-02   -0.50398E-03  4048   0.675E-01    0.206E-01
DAV:   5    -0.109982781577E+03   -0.37390E-04   -0.94742E-04  4560   0.348E-01    0.465E-02
DAV:   6    -0.109982794409E+03   -0.12832E-04   -0.10954E-04  4400   0.776E-02    0.455E-02
DAV:   7    -0.109982785855E+03    0.85542E-05   -0.13671E-05  4336   0.234E-02    0.132E-02
DAV:   8    -0.109982784375E+03    0.14794E-05   -0.11304E-06  2608   0.136E-02
   1 F= -.10998278E+03 E0= -.10998096E+03  d E =-.364980E-02
  in kB     145.11630   145.11630   145.11630     0.00000     0.00000     0.00000
  external pressure =      145.12 kB  Pullay stress =        0.00 kB
